# Local structure and the atoms' vibrations: V2Fe5Te2S8, polymorph S604

The nominal charges in V2Fe5Te2S8 are V +5, Fe +2, Te -2 and S -2.

Local structure and the atoms' vibrations of polymorph S604: near contacts, from the learned potential's harmonic phonons
| Pair | Contacts in the primitive cell | Mean length (Å) | Static variance (Å²) | Thermal σ² at 20 K (Å²) | At 300 K | Range of lengths (Å) | Range of σ² at 300 K |
| --- | --- | --- | --- | --- | --- | --- | --- |
| V–S | 24 | 2.453 | 0.0052 | 0.0034 | 0.0076 | 2.370 to 2.564 | 0.0055 to 0.0101 |
| Fe–S | 60 | 2.489 | 0.0001 | 0.0039 | 0.0097 | 2.469 to 2.505 | 0.0088 to 0.0109 |
| Te–S from 3.27 Å | 4 | 3.284 | 0.0002 | 0.0047 | 0.0233 | 3.269 to 3.299 | 0.0230 to 0.0236 |
| Te–S from 3.66 Å | 8 | 3.675 | 0.0002 | 0.0058 | 0.0390 | 3.660 to 3.691 | 0.0378 to 0.0405 |
| V–Fe | 4 | 2.969 | 0.0000 | 0.0044 | 0.0150 | 2.963 to 2.974 | 0.0148 to 0.0152 |
| Fe–Fe from 2.90 Å | 6 | 2.905 | 0.0000 | 0.0042 | 0.0141 | 2.899 to 2.913 | 0.0131 to 0.0148 |
| Fe–Fe from 3.48 Å | 36 | 3.508 | 0.0010 | 0.0050 | 0.0199 | 3.475 to 3.576 | 0.0173 to 0.0209 |
| Te–Te from 2.73 Å | 2 | 2.728 | 0.0000 | 0.0015 | 0.0042 | 2.726 to 2.730 | 0.0041 to 0.0042 |
| Te–Te from 2.98 Å | 4 | 3.048 | 0.0040 | 0.0038 | 0.0290 | 2.985 to 3.111 | 0.0273 to 0.0306 |
| Te–Te from 3.48 Å | 4 | 3.475 | 0.0000 | 0.0081 | 0.0849 | 3.475 to 3.475 | 0.0806 to 0.0890 |

The atoms' vibrations in S604, where β is the reduced partition function ratio for a nominal isotope one unit heavier than the element's mean mass
| Element | Kinetic energy at 300 K (meV) | Mean force constant (N/m) | 1000 ln β per mass unit at 300 K | At 600 K |
| --- | --- | --- | --- | --- |
| S | 43.51 | 124 | 5.54 | 1.42 |
| V | 41.43 | 110 | 1.97 | 0.50 |
| Fe | 40.31 | 69 | 1.04 | 0.26 |
| Te | 39.48 | 72 | 0.21 | 0.05 |

Limits and warnings
The motion is harmonic, so the peaks are symmetric. These values have no error bar of their own.
With the force constants interpolated between the supercell's own wave vectors, S604 has imaginary modes down to 2.02i THz, which are left out of any sum that meets them. At q = (1/5, −4/15, −4/15) in the conventional cell's reciprocal axes, interpolation gives 2.02i THz, and a supercell that holds that wave vector gives 2.01i THz. So the structure may distort when cold, and values that hang on the lowest modes are unsure.
The potential has no spins, so magnetic order, its heat capacity and its coupling to the lattice are left out.
In S604 47% of the rms force at 600 K isn't harmonic, so its values at that temperature and above are rough.
No separate long-range electric term is added to the phonons, so the splitting of longitudinal from transverse optical modes is missing at Γ and rough near it.
A shell ends at the widest gap in its distances that begins within 1.35 times the shortest. For loose contacts a small change of structure can move that end far, so their counts and means can't be compared between polymorphs. The Te–S contacts stop at 3.691 Å, and the next is at 4.771 Å.

Wall time and hardware
The phonons, the pair distributions and the neutron spectra together, in the learned potential, for S604 (34 atoms in the cell): 52 s on one H100 and 20 CPU cores, both shared with up to five other calculations.


Relaxed in the learned potential, S604 has the same structure as S693 and S651, with no atom over 0.01 Å from its counterpart. So
  these values are that one structure's, and can't tell those polymorphs apart.